# A search for the full decomposition for F2-1: Cs16ScGaFeCoH28

Its self-consistent runs, the preliminary ones and those for corrections included. Energies and band edges depend on the cutoff and k-points, and different programs and functionals share no zero
| Program | Functional | Cutoff (eV) | Cell | Å³/atom | k-points | Energy (eV) | Pressure (GPa) | Largest force (eV/Å) |
| --- | --- | --- | --- | --- | --- | --- | --- | --- |
| VASP | r2scan+rvv10 (spin) | 500 | Cs1H1 | 27.837 | 10 | −30.25077 |  | 0.0000 |
| VASP | r2scan+rvv10 | 600 | Cs1H1 | 26.708 | 8 | −30.25520 | 0.023 | 0.0000 |
| VASP | r2scan+rvv10 | 600 | Cs1H1 | 26.708 | 28 | −30.25597 | −0.017 | 0.0000 |
| VASP | r2scan+rvv10 (spin) | 500 | Sc6H18 | 7.452 | 7 | −157.78281 |  | 0.0517 |
| VASP | r2scan+rvv10 | 600 | Sc6H18 | 7.340 | 7 | −157.91854 | −0.008 | 0.0097 |
| VASP | r2scan+rvv10 | 600 | Sc6H18 | 7.340 | 24 | −157.90860 | −0.092 | 0.0349 |
| VASP | r2scan+rvv10 | 600 | Sc6H18 | 7.340 | 42 | −157.91564 | −0.067 | 0.0222 |
| VASP | r2scan+rvv10 (spin) | 500 | Cs3H6Co1 | 17.860 | 4 | −116.06579 |  | 0.0481 |
| VASP | r2scan+rvv10 | 600 | Cs3H6Co1 | 17.302 | 3 | −116.12066 | 0.007 | 0.0007 |
| VASP | r2scan+rvv10 | 600 | Cs3H6Co1 | 17.302 | 10 | −116.14086 | −0.168 | 0.0042 |
| VASP | r2scan+rvv10 (spin) | 500 | Cs2Fe1H8 | 17.312 | 10 | −96.72563 |  | 0.1923 |
| VASP | r2scan+rvv10 | 600 | Cs2Fe1H8 | 16.488 | 8 | −96.87480 | 0.068 | 0.0245 |
| VASP | r2scan+rvv10 | 600 | Cs2Fe1H8 | 16.488 | 39 | −96.87486 | −0.124 | 0.0248 |
| VASP | r2scan+rvv10 (spin) | 500 | Cs4Ga4H16 | 19.266 | 6 | −210.14110 |  | 0.0741 |
| VASP | r2scan+rvv10 | 600 | Cs4Ga4H16 | 18.504 | 5 | −210.23060 | 0.001 | 0.0145 |
| VASP | r2scan+rvv10 | 600 | Cs4Ga4H16 | 18.504 | 16 | −210.24044 | −0.076 | 0.0135 |
| VASP | r2scan+rvv10 (spin) | 500 | Cs1H1 | 32.500 | 8 | −30.24009 |  | 0.0000 |
| VASP | r2scan+rvv10 | 600 | Cs1H1 | 31.074 | 8 | −30.24491 | 0.018 | 0.0000 |
| VASP | r2scan+rvv10 | 600 | Cs1H1 | 31.074 | 20 | −30.24570 | 0.002 | 0.0000 |
| VASP | r2scan+rvv10 (spin) | 500 | Fe1Co1 | 11.441 | 19 | −29.52657 |  | 0.0000 |
| VASP | r2scan+rvv10 (spin) | 600 | Fe1Co1 | 11.267 | 40 | −29.61465 | 0.465 | 0.0000 |
| VASP | r2scan+rvv10 | 500 | Fe1Co1 | 11.267 | 85 | −27.00465 |  | 0.0000 |
| VASP | r2scan+rvv10 (spin) | 500 | Fe1Co1 | 11.267 | 85 | −29.52119 |  | 0.0000 |
| VASP | r2scan+rvv10 (spin) | 500 | Fe2Co2 | 11.267 | 45 | −57.33778 |  | 0.0000 |
| VASP | r2scan+rvv10 (spin) | 500 | Fe2Co2 | 11.267 | 189 | −57.02414 |  | 0.0000 |
| VASP | r2scan+rvv10 (spin) | 500 | Fe2Co2 | 11.267 | 115 | −57.51061 |  | 1.0443 |
| VASP | r2scan+rvv10 (spin) | 500 | Fe4Co4 | 11.267 | 65 | −114.41456 |  | 0.0000 |
| VASP | r2scan+rvv10 (spin) | 500 | Fe4Co4 | 11.267 | 65 | −118.08455 |  | 0.0000 |
| VASP | r2scan+rvv10 (spin) | 600 | Fe1Co1 | 11.267 | 168 | −29.61824 | 0.416 | 0.0000 |
| VASP | r2scan+rvv10 (spin) | 500 | Sc2Ga2 | 19.988 | 18 | −51.84857 |  | 0.0958 |
| VASP | r2scan+rvv10 (spin) | 600 | Sc2Ga2 | 19.751 | 27 | −51.87001 | −0.020 | 0.0093 |
| VASP | r2scan+rvv10 | 500 | Sc2Ga2 | 19.751 | 62 | −51.85379 |  | 0.0361 |
| VASP | r2scan+rvv10 (spin) | 500 | Sc2Ga2 | 19.751 | 62 | −51.85599 |  | 0.0337 |
| VASP | r2scan+rvv10 (spin) | 500 | Sc2Ga2 | 19.751 | 62 | −51.85604 |  | 0.0341 |
| VASP | r2scan+rvv10 (spin) | 500 | Sc2Ga2 | 19.751 | 62 | −51.85378 |  | 0.0356 |
| VASP | r2scan+rvv10 (spin) | 500 | Sc4Ga4 | 19.751 | 49 | −103.70868 |  | 0.0530 |
| VASP | r2scan+rvv10 (spin) | 600 | Sc2Ga2 | 19.751 | 234 | −51.88083 | −0.070 | 0.0197 |
| VASP | r2scan+rvv10 (spin) | 500 | Fe4Co3 | 11.515 | 15 | −103.66356 |  | 0.1160 |
| VASP | r2scan+rvv10 (spin) | 600 | Fe4Co3 | 11.350 | 21 | −104.13222 | 0.267 | 0.0301 |
| VASP | r2scan+rvv10 | 500 | Fe4Co3 | 11.350 | 40 | −94.94001 |  | 0.2548 |
| VASP | r2scan+rvv10 (spin) | 500 | Fe4Co3 | 11.350 | 40 | −103.75494 |  | 0.0646 |
| VASP | r2scan+rvv10 (spin) | 500 | Fe4Co3 | 11.350 | 40 | −102.09785 |  | 0.8121 |
| VASP | r2scan+rvv10 (spin) | 500 | Fe4Co3 | 11.350 | 40 | −100.75862 |  | 1.1781 |
| VASP | r2scan+rvv10 (spin) | 500 | Fe4Co3 | 11.350 | 40 | −103.75494 |  | 0.0637 |
| VASP | r2scan+rvv10 (spin) | 500 | Fe4Co3 | 11.350 | 40 | −103.75494 |  | 0.0578 |
| VASP | r2scan+rvv10 (spin) | 500 | Fe4Co3 | 11.350 | 40 | −101.99404 |  | 0.8718 |
| VASP | r2scan+rvv10 (spin) | 500 | Fe4Co3 | 11.350 | 40 | −103.75494 |  | 0.0613 |
| VASP | r2scan+rvv10 (spin) | 500 | Fe8Co6 | 11.350 | 28 | −205.71031 |  | 0.3818 |
| VASP | r2scan+rvv10 (spin) | 500 | Fe8Co6 | 11.350 | 51 | −200.70604 |  | 0.5466 |
| VASP | r2scan+rvv10 (spin) | 500 | Fe4Co3 | 11.350 | 51 | −103.77722 |  | 0.0469 |
| VASP | r2scan+rvv10 (spin) | 600 | Fe4Co3 | 11.350 | 72 | −104.15097 | −0.231 | 0.0497 |
| VASP | r2scan+rvv10 (spin) | 500 | Sc4Co1Ga3 | 17.838 | 9 | −105.85952 |  | 0.1991 |
| VASP | r2scan+rvv10 (spin) | 600 | Sc4Co1Ga3 | 17.779 | 12 | −105.98880 | −0.032 | 0.0150 |
| VASP | r2scan+rvv10 | 500 | Sc4Co1Ga3 | 17.779 | 30 | −105.47990 |  | 0.2047 |
| VASP | r2scan+rvv10 (spin) | 500 | Sc4Co1Ga3 | 17.779 | 30 | −105.87808 |  | 0.0757 |
| VASP | r2scan+rvv10 (spin) | 500 | Sc8Co2Ga6 | 17.779 | 18 | −211.37024 |  | 0.1117 |
| VASP | r2scan+rvv10 (spin) | 500 | Sc4Co1Ga3 | 17.779 | 33 | −105.87120 |  | 0.0517 |
| VASP | r2scan+rvv10 (spin) | 500 | Sc8Co2Ga6 | 17.779 | 20 | −211.74312 |  | 0.0538 |
| VASP | r2scan+rvv10 (spin) | 500 | Sc8Co2Ga6 | 17.779 | 33 | −211.51944 |  | 0.0838 |
| VASP | r2scan+rvv10 (spin) | 500 | Sc4Co1Ga3 | 17.779 | 40 | −105.87086 |  | 0.0515 |
| VASP | r2scan+rvv10 (spin) | 600 | Sc4Co1Ga3 | 17.779 | 44 | −105.97256 | −0.043 | 0.0495 |
| VASP | r2scan+rvv10 (spin) | 500 | Sc3Ga5Co1 | 16.724 | 9 | −115.37658 |  | 0.0401 |
| VASP | r2scan+rvv10 | 600 | Sc3Ga5Co1 | 16.542 | 16 | −115.56019 | 0.006 | 0.0085 |
| VASP | r2scan+rvv10 (spin) | 500 | Sc3Ga5Co1 | 16.542 | 25 | −115.44418 |  | 0.0510 |
| VASP | r2scan+rvv10 | 500 | Sc3Ga5Co1 | 16.542 | 25 | −115.44420 |  | 0.0495 |
| VASP | r2scan+rvv10 | 600 | Sc3Ga5Co1 | 16.542 | 42 | −115.52983 | −0.020 | 0.0434 |
| VASP | r2scan+rvv10 (spin) | 500 | Fe1Co1 | 11.238 | 30 | −29.50171 |  | 0.0000 |
| VASP | r2scan+rvv10 (spin) | 600 | Fe1Co1 | 11.275 | 90 | −29.62015 | −0.060 | 0.0000 |
| VASP | r2scan+rvv10 | 500 | Fe1Co1 | 11.275 | 168 | −27.00294 |  | 0.0000 |
| VASP | r2scan+rvv10 (spin) | 500 | Fe1Co1 | 11.275 | 168 | −29.51555 |  | 0.0000 |
| VASP | r2scan+rvv10 (spin) | 500 | Fe2Co2 | 11.275 | 102 | −57.33476 |  | 0.0000 |
| VASP | r2scan+rvv10 (spin) | 500 | Fe1Co1 | 11.275 | 201 | −29.51371 |  | 0.0000 |
| VASP | r2scan+rvv10 (spin) | 500 | Fe2Co2 | 11.275 | 160 | −57.02421 |  | 0.0000 |
| VASP | r2scan+rvv10 (spin) | 500 | Fe1Co1 | 11.275 | 180 | −29.51478 |  | 0.0000 |
| VASP | r2scan+rvv10 (spin) | 500 | Fe2Co2 | 11.275 | 180 | −57.50628 |  | 1.0326 |
| VASP | r2scan+rvv10 (spin) | 500 | Fe1Co1 | 11.275 | 180 | −29.51688 |  | 0.0000 |
| VASP | r2scan+rvv10 (spin) | 500 | Fe4Co4 | 11.275 | 93 | −114.41505 |  | 0.0000 |
| VASP | r2scan+rvv10 (spin) | 500 | Fe4Co4 | 11.275 | 93 | −118.05493 |  | 0.0000 |
| VASP | r2scan+rvv10 (spin) | 600 | Fe1Co1 | 11.275 | 392 | −29.61837 | 0.149 | 0.0000 |
